# Thermal conductivity of the lattice: Fr3Pd5, polymorph S128

The DFT runs are in VASP (r²SCAN+rVV10).

Fr3Pd5 is treated as an alloy, with no charges.

Thermal conductivity of the lattice of polymorph S128, from three-phonon and isotope scattering in PET-MAD (phono3py, relaxation times, with the terms between branches)
| T (K) | Mean over directions (W/(m K)) | Share from coherence between branches |
| --- | --- | --- |
| 100 | 1.29 | 11% |
| 200 | 0.793 | 21% |
| 300 | 0.594 | 28% |
| 600 | 0.375 | 42% |
| 900 | 0.296 | 51% |

At 300 K, in W/(m K)
| Mean | Error bar | Along a | Along b | Along c | Mean with 30 nm grains |
| --- | --- | --- | --- | --- | --- |
| 0.59 | ±0.15 | 0.808 | 0.200 | 0.778 | 0.538 |

Sources of the error bar of S128, added in quadrature
| Source | Arithmetic | Change (W/(m K)) |
| --- | --- | --- |
| Mesh, carried on to an endless one | (0.594 − 0.565)/(∛(490/200) − 1) | 0.083 |
| Range of the constants | 0.673 − 0.565 | 0.108 |
| The potential against DFT, in the particle part | 0.427 × (1.07²/1.09^3.5 − 1) | −0.065 |
| The potential against DFT, in the coherence | 0.166 × (1/√1.09 − 1) | −0.007 |

Diffusivity κ/C and effusivity √(κC) of S128, from the mean conductivity and the harmonic heat capacity
| T (K) | κ (W/(m K)) | C (MJ/(m³ K)) | Diffusivity (mm²/s) | Effusivity (W √s/(m² K)) |
| --- | --- | --- | --- | --- |
| 100 | 1.29 | 0.916 | 1.41 | 1090 |
| 300 | 0.594 | 1.09 | 0.547 | 800 |
| 600 | 0.375 | 1.11 | 0.339 | 640 |

The modes of S128 at 300 K, with medians weighted by the heat carried as particles
| Median frequency (THz) | Speed (km/s) | Lifetime (ps) | Mean free path (nm) |
| --- | --- | --- | --- |
| 2.4 | 1.27 | 2.0 | 2.5 |

Anharmonicity of S128
| T (K) | Width ÷ frequency, capped at 100%, mean by heat capacity | Heat capacity in overdamped modes | Anharmonic share of the rms force |
| --- | --- | --- | --- |
| 100 | 1.4% | 0.0% | 19% |
| 300 | 4.2% | 0.0% | 28% |
| 600 | 8.4% | 0.0% | 36% |

The potential's forces over r²SCAN+rVV10's, in a shaken cell of S128
| Part | Ratio | Rms miss |
| --- | --- | --- |
| Harmonic | 1.09 | 13% |
| Anharmonic | 1.07 | 22% |

Limits and warnings
The bar is the mean's alone, and covers the mesh and the range of the third-order constants, and the potential's difference from DFT. It doesn't cover the harmonic supercell's size, four-phonon scattering, the shift of frequencies with temperature or defects, which may matter more.
In S128 a shorter range for the third-order constants changes the value by 19%, so it isn't converged in that range.
This is the lattice's part alone. If it is a metal, as in the DFT that relaxed it, the electrons carry heat too and scatter the phonons, and both are left out.
For these phonons DFT's structure of S128 was relaxed afresh in PET-MAD, which changed it by 6.3% in volume and up to 0.42 Å in an atom's place. The phonons are those of the result, which can differ from the search's structure too.
For Fr in S128 52% of the rms force isn't harmonic at 300 K, so that element's motion is rough from there.
The values are for a perfect crystal, and assume that the phase survives at each temperature.

Potential
The potential here is PET-MAD (pet-mad-s v1.6.0), an open one that learned r²SCAN and covers these elements. It has no spin–orbit coupling, and no bar covers that. Fr is given a mass of 223.02, and the heat and damage of radioactive decay are left out.

Wall time and hardware
The test of anharmonicity, the third-order constants and phono3py's three runs, in PET-MAD, for S128 (16 atoms in the cell): 658 s on 60 CPU cores, of which the potential used 32.
Three self-consistent points with forces in r²SCAN+rVV10 (VASP, without symmetry), for S128 (16 atoms in the cell): 30 min on 16 CPU cores.


